# Excerpts of the magnetic runs: Np4P3Cl7 (part 3 of 3)

These runs are our DFT code's, and start from VASP's structure. Unless another functional is named they are based on r²SCAN, with a Hubbard U where the polymorph has one.

The nominal charges in Np4P3Cl7 are Np +4, P -3 and Cl -1.

Our DFT code, linear response in r²SCAN+U, polymorph S6, in the lowest state of the search below, with U in = Np 3.71 eV, cell repeated 2×1×1
Crystal: 56 atoms, lattice volume = 1640.827 Å³
The response gave no U.

Mean energy of the shell's filled levels (eV), polymorph S6, and the U at which r²SCAN+U meets HSE06: U in + (HSE06 − at U in) / (at U in + 1 − at U in)
element  measured from                       HSE06  at U in  at U in + 1  U (eV)
Np       the mean of the filled Cl p levels  3.08   1.535    1.021        0.71

U by element, polymorph S6. The U used comes from the state before the last search, as the mean over that element's sites, and the last column is how far it moves when recalculated in that search's lowest state
element  U used (eV)  from             change (eV)
Np       3.71         linear response  -3.0
Np's change is to a value matched to HSE06, as the linear response in that state was unusable, so it mixes two definitions of U

Occupation-matrix control in r²SCAN+U, polymorph S6, Np with 4 electrons: 64 of 64 starts converged, and the lowest 48 end within 1 meV an ion of each other
above lowest (eV an ion)  gap (eV)  moments (μB)
0.0000                    0.16      Np |m| 3.67 to 3.76

The routes to the ground state at that U, polymorph S6. Each is named for its start, which the run is free to leave. The fillings tried have the nominal charge's count of electrons, or one within an electron of it. Where none of them beat the state that the search began with, an element's lowest filling is that state's
route                          E (eV)         gap (eV)  moments (μB)
lowest of all                  -136350.86607  0.159     Np +3.75,+3.70,+3.69,+3.69,+3.76,+3.71,+3.68,+3.67
each element's lowest filling  -136350.86606  0.159     Np +3.75,+3.70,+3.69,+3.69,+3.76,+3.71,+3.68,+3.67
Our code's search              -136349.74676  0.163     Np +3.75,+3.70,+3.69,+3.69,+1.88,+3.71,+3.68,+3.67
U-ramping                      not converged            none

Unlike fillings after relaxation of the cell and atoms in r²SCAN+U+D4, polymorph S6. The spin orders are calculated on filling 1
state      atoms  volume (Å³ an atom)  space group  E (eV)         gap (eV)  moments (μB)
filling 1  28     29.449               P1           -136354.87287  0.786     Np +3.76,+3.71,+3.73,+3.73,+3.77,+3.72,+3.71,+3.71
filling 2  28     29.478               P1           -136354.85305  0.79      Np +3.76,+3.71,+3.72,+3.73,+3.77,+3.72,+3.71,+3.71

The same in HSE06+D4, polymorph S6
state      E (eV)         gap (eV)  moments (μB)
filling 1  -136225.20636  1.229     Np +3.74,+3.68,+3.70,+3.71,+3.76,+3.69,+3.68,+3.68
filling 2  -136225.18502  1.244     Np +3.74,+3.68,+3.70,+3.71,+3.76,+3.69,+3.68,+3.68

The primitive cell to which the supercells and wavevectors below refer, and its spins, polymorph S6
a =   4.0489  -0.0115  -0.1632  (Å; length 4.052)
b =  -0.0404  11.2917  -0.0402  (Å; length 11.292)
c =  -1.4640  -2.1579  18.1030  (Å; length 18.290)
element  fractional position   moment (μB)
Np       0.6378 0.6783 0.3549  +3.76
Np       0.1634 0.3259 0.4299  +3.71
Np       0.0611 0.3466 0.2070  +3.73
Np       0.1132 0.0274 0.2804  +3.73
Np       0.9039 0.9571 0.8978  +3.77
Np       0.4329 0.6071 0.9799  +3.72
Np       0.3302 0.6227 0.7547  +3.71
Np       0.3837 0.3090 0.8329  +3.71

Collinear spin orders in r²SCAN+U, polymorph S6, with the occupation matrices held (which in tests changed such energies by up to about a third): the lowest 14 of 40, each against parallel spins in its own supercell (rows of the matrix on the primitive cell)
supercell    spins             above parallel (meV a primitive cell)  gap (eV)
100/010/001  uududdud          -23.907                                0.88
100/010/001  uuduuudu          -23.144                                0.88
100/010/001  ududuudu          -22.784                                0.87
100/010/001  uuduuduu          -18.137                                0.86
100/010/001  udduuudu          -17.168                                0.87
100/010/001  uduuudud          -17.148                                0.85
100/010/001  uuduuuud          -17.096                                0.85
100/010/001  uuududud          -16.930                                0.87
100/010/001  ududuuud          -16.756                                0.84
200/010/001  dduduududdudddud  -15.639                                0.90
100/010/001  uudddduu          -15.331                                0.86
100/010/001  udududdu          -14.560                                0.84
100/010/001  uudduudd          -14.542                                0.87
100/010/001  uduududd          -14.020                                0.84

The order that is called the lowest from here on, polymorph S6
uududdud in 100/010/001

Orders of polymorph S6 that are left out of that ranking and of the fit
supercell    spins             above parallel (meV a primitive cell)  why
101/011/002  udududuududududd  6.251                                  It lies far off the others' fit, as when an f shell's orbitals turn.
101/011/002  duuuuuuuuddddddd  -19.097                                It lies far off the others' fit, as when an f shell's orbitals turn.
101/011/002  udddduuuuuduuddd  -17.678                                It lies far off the others' fit, as when an f shell's orbitals turn.
101/011/002  dduuuudduudddduu  16.151                                 It lies far off the others' fit, as when an f shell's orbitals turn.
101/011/002  uddduduuuuuududd  0.748                                  It lies far off the others' fit, as when an f shell's orbitals turn.
101/011/002  duududduudduduud  -2.015                                 It lies far off the others' fit, as when an f shell's orbitals turn.


Our DFT code, HSE06, polymorph S6, the lowest order, run in supercell 100/010/001
Crystal: 28 atoms, lattice volume = 824.578 Å³
Magnetization: 0.0000 μB (124.0000 up, 124.0000 down)
Absolute magnetization: 33.3321 μB (∫|ρ↑−ρ↓|, with the PAW one-centre terms)
E sigma→0 (E₀):  -136216.008500 eV

Our DFT code, HSE06, polymorph S6, a rival (uuduuudu in 100/010/001), run in supercell 100/010/001
Crystal: 28 atoms, lattice volume = 824.578 Å³
Magnetization: 16.0000 μB (132.0000 up, 116.0000 down)
Absolute magnetization: 33.3262 μB (∫|ρ↑−ρ↓|, with the PAW one-centre terms)
E sigma→0 (E₀):  -136216.007688 eV

That rival above the lowest order, polymorph S6. It is the closest among the orders that fit one supercell with the lowest, kept their moments before the hybrid and differ from it in the fitted pairs' alignments. The hybrid's difference is rounded to a hundredth of a meV
functional  meV a primitive cell
r²SCAN+U    0.764
HSE06       0.810

Classical Monte Carlo on the fitted couplings, without anisotropy, polymorph S6. The order parameter m is the root of the spins' share in their strongest wavevector, and the other columns are the largest cell's. χ is from the net moment's mean square with nothing subtracted, so in a cell with a net moment it grows with the cell
T (K)  m, 512 spins  m, 768 spins  m, 3456 spins  C (k_B a spin)  χ (μB/T a spin)  net moment / saturation  wavevector
1.93   0.879         0.879         0.873          1.26            0.898            0.011                    0 0 0.5
2.39   0.853         0.855         0.841          0.99            0.887            0.013                    0 0 0.5
3.17   0.778         0.800         0.776          1.13            0.911            0.015                    0 0 0.5
4.21   0.726         0.717         0.693          1.36            0.765            0.016                    0 0 0.5
5.21   0.615         0.631         0.591          1.15            0.812            0.018                    0 0 0.5
6.91   0.428         0.416         0.318          1.31            0.774            0.021                    0 0 0.5
9.17   0.335         0.279         0.160          0.83            0.494            0.019                    0 0 0.25
11.3   0.293         0.248         0.132          0.95            0.334            0.017                    0 0.167 0.25
15.1   0.259         0.220         0.115          0.49            0.203            0.015                    0 0 0.25

Peaks in that Monte Carlo, polymorph S6
spins  peak of m's variance (K)  maximum of smoothed C (K)  its height (k_B a spin)
512    5.78                      5.21                       1.24
768    6.33                      6.44                       1.40
3456   6.39                      6                          1.32
peak of m's variance for 8 sets of couplings drawn from the fit's errors, each cooled through half as many temperatures, 512 spins (K): 6.01, 6.91, 3.48, 6.99, 5.65, 5.58, 2.67, 2.93
their standard deviation (K): 1.75
m at the lowest temperature (0.827 K), from the smallest cell to the largest: 0.947, 0.951, 0.946
the largest cell's strongest wavevector at the 31 temperatures below the peak: 0 0 0.5 at 31
its highest m there: 0.946

The lowest order after its own relaxation in r²SCAN+U+D4, polymorph S6
state         atoms  volume (Å³ an atom)  space group  E (eV)         gap (eV)  moments (μB)
lowest order  28     29.445               P1           -136354.89965  0.878     Np +3.76,+3.72,-3.74,+3.74,-3.77,-3.73,+3.72,-3.71



Our DFT code, the run with spin–orbit coupling, polymorph S6. Fully relativistic potentials give this energy a zero of its own.
  R²SCAN+U gives a shell that isn't half full too little orbital moment, in an f shell by several times, so its orbital and total
  moments here are unreliable
Magnetization: |M| = 0.0013 μB,  M = (+0.0002, -0.0010, +0.0008) μB
E sigma→0 (E₀):  -136114.976206 eV
Magnetization: |M| = 0.0010 μB,  M = (+0.0003, -0.0009, +0.0005) μB
E sigma→0 (E₀):  -136114.976246 eV
--- Hubbard shell moments (per corrected site; Tr N in electrons; μ in μ_B) ---
  shell 0 (Np): Tr N=4.1307  μ_S=(+3.8303, +0.0001, -0.0002)  μ_L=(-1.4195, -0.0012, +0.0005)  μ=(+2.4107, -0.0011, +0.0003)
  shell 1 (Np): Tr N=4.1168  μ_S=(+3.8108, -0.0024, +0.0005)  μ_L=(-1.4130, +0.0101, -0.0088)  μ=(+2.3978, +0.0077, -0.0083)
  shell 2 (Np): Tr N=4.1314  μ_S=(-3.8199, +0.0041, +0.0019)  μ_L=(+1.3985, -0.0147, -0.0109)  μ=(-2.4214, -0.0107, -0.0090)
  shell 3 (Np): Tr N=4.1234  μ_S=(+3.8135, +0.0025, -0.0035)  μ_L=(-1.4123, -0.0080, +0.0118)  μ=(+2.4012, -0.0055, +0.0083)
  shell 4 (Np): Tr N=4.1299  μ_S=(-3.8317, -0.0001, +0.0003)  μ_L=(+1.4209, +0.0011, -0.0005)  μ=(-2.4108, +0.0010, -0.0002)
  (the other shells' lines are left out)

Our DFT code, high-frequency dielectric response in HSE06, polymorph S6
The run left the spins that it started with, so it sets no share of exact exchange, and the final method is HSE06+D4.

On the structure relaxed in HSE06+D4, polymorph S6 (28 atoms, P1, 27.514 Å³ an atom). The gaps are between the points of a coarse k-mesh, and so are upper limits
method and order          E (eV)         gap (eV)  net moment (μB)  moments (μB)
HSE06+D4, lowest order    -136225.69065  1.119     0.0              Np +3.71,+3.63,-3.65,+3.66,-3.73,-3.64,+3.63,-3.62
HSE06+D4, parallel spins  -136225.63235  1.081     32.0             Np +3.71,+3.62,+3.65,+3.66,+3.73,+3.63,+3.64,+3.62

The lowest order's own cell after that relaxation, and its moments over 0.3 μB, polymorph S6
a =   3.9484  -0.0099  -0.1608  (Å; length 3.952)
b =  -0.0376  11.0843  -0.0936  (Å; length 11.085)
c =  -1.4351  -2.2057  17.6808  (Å; length 17.876)
element  fractional position   moment (μB)
Np       0.6357 0.6745 0.3555  +3.71
Np       0.1650 0.3215 0.4286  +3.62
Np       0.0625 0.3416 0.2072  -3.65
Np       0.1099 0.0236 0.2785  +3.66
Np       0.9022 0.9610 0.8989  -3.73
Np       0.4352 0.6114 0.9788  -3.64
Np       0.3309 0.6242 0.7552  +3.63
Np       0.3818 0.3126 0.8334  -3.62

Starting structure, polymorph S7, from a relaxation in r²SCAN+rVV10 that didn't meet its tolerances
atoms  volume (Å³ an atom)
42     26.818

Our DFT code, linear response in r²SCAN+U, polymorph S7, in a first state, with U in = Np 4.0 eV, cell repeated 2×1×1
Crystal: 84 atoms, lattice volume = 2252.744 Å³
The response gave no U.

Mean energy of the shell's filled levels (eV), polymorph S7, and the U at which r²SCAN+U meets HSE06: U in + (HSE06 − at U in) / (at U in + 1 − at U in)
element  measured from                       HSE06  at U in  at U in + 1  U (eV)
Np       the mean of the filled Cl p levels  2.937  1.252    0.738        0.73

Our DFT code, linear response in r²SCAN+U, polymorph S7, in the lowest state of the search below, with U in = Np 0.73 eV, cell repeated 2×1×1
Crystal: 84 atoms, lattice volume = 2252.744 Å³
The response gave no U.

Mean energy of the shell's filled levels (eV), polymorph S7, and the U at which r²SCAN+U meets HSE06: U in + (HSE06 − at U in) / (at U in + 1 − at U in)
element  measured from                       HSE06  at U in  at U in + 1  U (eV)
Np       the mean of the filled Cl p levels  2.937  2.915    2.415        0.69

U by element, polymorph S7. The U used comes from the state before the last search, as the mean over that element's sites, and the last column is how far it moves when recalculated in that search's lowest state
element  U used (eV)  from              change (eV)
Np       0.73         matched to HSE06  -0.04

Occupation-matrix control in r²SCAN+U, polymorph S7, Np with 4 electrons: 63 of 64 starts converged (its two orbital bases give 63 distinct high-spin fillings), and the lowest 10 are listed
start                                 above lowest (eV an ion)  gap (eV)  moments (μB)
↑ z3 x(y2-z2) y(z2-x2) xyz, ↓ none    0.0000                    0.00      Np |m| 3.55 to 3.72
↑ x3 z3 x(y2-z2) y(z2-x2), ↓ none     0.0000                    0.00      Np |m| 3.55 to 3.72
↑ x3 y3 x(y2-z2) z(x2-y2), ↓ none     0.0000                    0.00      Np |m| 3.55 to 3.72
↑ x3 y3 z3 x(y2-z2), ↓ none           0.0000                    0.00      Np |m| 3.55 to 3.72
↑ z3 xyz x(x2-3y2) y(3x2-y2), ↓ none  0.0005                    0.00      Np |m| 3.56 to 3.72
↑ z3 y(z2-x2) z(x2-y2) xyz, ↓ none    0.0012                    0.00      Np |m| 3.56 to 3.72
↑ z3 z(x2-y2) xyz x(x2-3y2), ↓ none   0.0018                    0.00      Np |m| 3.56 to 3.71
↑ x(y2-z2) y(z2-x2) xyz, ↓ none       0.0020                    0.00      Np |m| 3.55 to 3.70
↑ y3 x(y2-z2) y(z2-x2) xyz, ↓ none    0.0027                    0.00      Np |m| 3.56 to 3.72
↑ x3 x(y2-z2) y(z2-x2) xyz, ↓ none    0.0027                    0.00      Np |m| 3.56 to 3.72
many of these starts ended with some spins reversed, so this ranking mixes fillings with spin orders

The routes to the ground state at that U, polymorph S7. Each is named for its start, which the run is free to leave. The fillings tried have the nominal charge's count of electrons, or one within an electron of it. Where none of them beat the state that the search began with, an element's lowest filling is that state's
route                          E (eV)         gap (eV)  moments (μB)
lowest of all                  -204530.20153  0.0       Np |m| 3.55 to 3.72
each element's lowest filling  -204530.16667  0.0       Np |m| 3.56 to 3.72
Our code's search              -204526.89422  0.056     Np |m| 0.01 to 3.69
U-ramping                      not converged            none

Unlike fillings after relaxation of the cell and atoms in r²SCAN+U+D4, polymorph S7. The spin orders are calculated on filling 2
state      atoms  volume (Å³ an atom)  space group  E (eV)         gap (eV)  moments (μB)
filling 1  42     27.757               P1           -204535.86395  0.208     Np |m| 3.59 to 3.72
filling 2  42     27.782               P1           -204535.86821  0.188     Np |m| 3.59 to 3.72

The same in HSE06+D4, polymorph S7
state      E (eV)         gap (eV)  moments (μB)
filling 2  -204337.46366  0.671     Np |m| 3.60 to 3.73
filling 1  -204337.45282  0.676     Np |m| 3.60 to 3.72

The primitive cell to which the supercells and wavevectors below refer, and its spins, polymorph S7
a =   4.0493   0.0052  -0.0030  (Å; length 4.049)
b =  -0.1588  10.8685   0.0177  (Å; length 10.870)
c =  -1.9366  -1.2780  26.5117  (Å; length 26.613)
element  fractional position   moment (μB)
Np       0.8689 0.4334 0.8382  +3.67
Np       0.7994 0.7552 0.7492  +3.63
Np       0.8009 0.4126 0.6898  -3.60
Np       0.8860 0.7848 0.8971  +3.62
Np       0.2103 0.4847 0.4848  +3.63
Np       0.1151 0.6673 0.3552  +3.70
Np       0.1514 0.2949 0.3553  +3.61
Np       0.7196 0.8708 0.5024  +3.72
Np       0.5722 0.4092 0.2034  +3.70
Np       0.4694 0.6137 0.0699  +3.65
Np       0.4971 0.2498 0.0645  +3.59
Np       0.5533 0.7847 0.2045  +3.62


The order that is called the lowest from here on, polymorph S7
udduuuduuddu in 100/010/001


Our DFT code, HSE06, polymorph S7, the lowest order, run in supercell 100/010/001
Crystal: 42 atoms, lattice volume = 1166.825 Å³
Magnetization: 8.0000 μB (190.0000 up, 182.0000 down)
Absolute magnetization: 49.7644 μB (∫|ρ↑−ρ↓|, with the PAW one-centre terms)
E sigma→0 (E₀):  -204323.247896 eV

Our DFT code, HSE06, polymorph S7, a rival (udduuddduddu in 100/010/001), run in supercell 100/010/001
Crystal: 42 atoms, lattice volume = 1166.825 Å³
Magnetization: -8.0000 μB (182.0000 up, 190.0000 down)
Absolute magnetization: 49.7428 μB (∫|ρ↑−ρ↓|, with the PAW one-centre terms)
E sigma→0 (E₀):  -204323.248106 eV


Classical Monte Carlo on the fitted couplings, without anisotropy, polymorph S7. Those that aren't determined keep the damped fit's own values. The order parameter m is the root of the spins' share in their strongest wavevector, and the other columns are the largest cell's. χ is from the net moment's mean square with nothing subtracted, so in a cell with a net moment it grows with the cell
T (K)  m, 768 spins  m, 1152 spins  m, 2592 spins  C (k_B a spin)  χ (μB/T a spin)  net moment / saturation  wavevector
1.85   0.659         0.665          0.664          0.88            10.3             0.049                    0 0.5 0
2.29   0.641         0.654          0.645          1.00            8.86             0.051                    0 0.5 0
3.04   0.610         0.631          0.618          1.06            6.25             0.049                    0 0.5 0
4.03   0.571         0.586          0.592          1.13            5.31             0.051                    0 0.5 0
5      0.542         0.572          0.528          1.54            3.85             0.048                    0 0.5 0
6.62   0.479         0.465          0.466          1.25            1.23             0.030                    0 0.5 0
8.78   0.374         0.351          0.292          1.34            0.945            0.031                    0 0.333 0
10.9   0.331         0.292          0.215          1.14            0.465            0.024                    0 0.333 0
14.4   0.281         0.237          0.166          0.62            0.201            0.018                    0 0.333 0

Peaks in that Monte Carlo, polymorph S7
spins  peak of m's variance (K)  maximum of smoothed C (K)  its height (k_B a spin)
768    5.79                      5.74                       1.38
1152   7.71                      4.03                       1.35
2592   5.97                      4.64                       1.49
peak of m's variance for 8 sets of couplings drawn from the fit's errors, each cooled through half as many temperatures, 768 spins (K): 6.16, 1.53, 6.71, 3.15, 4.38, 4.63, 9.45, 4.28
their standard deviation (K): 2.41
m at the lowest temperature (1.21 K), from the smallest cell to the largest: 0.683, 0.684, 0.684
the largest cell's strongest wavevector at the 25 temperatures below the peak: 0 0.5 0 at 25
its highest m there: 0.684, too low to establish an order with one wavevector

The lowest order after its own relaxation in r²SCAN+U+D4, polymorph S7
state         atoms  volume (Å³ an atom)  space group  E (eV)         gap (eV)  moments (μB)
lowest order  42     27.75                P1           -204535.91399  0.168     Np |m| 3.58 to 3.72



Our DFT code, the run with spin–orbit coupling, polymorph S7. Fully relativistic potentials give this energy a zero of its own.
  R²SCAN+U gives a shell that isn't half full too little orbital moment, in an f shell by several times, so its orbital and total
  moments here are unreliable
Magnetization: |M| = 7.7497 μB,  M = (+7.7497, +0.0039, +0.0101) μB
E sigma→0 (E₀):  -204175.899270 eV
Magnetization: |M| = 7.7498 μB,  M = (+7.7498, +0.0039, +0.0101) μB
E sigma→0 (E₀):  -204175.899272 eV
--- Hubbard shell moments (per corrected site; Tr N in electrons; μ in μ_B) ---
  shell 0 (Np): Tr N=4.1671  μ_S=(-3.7511, -0.0015, +0.0032)  μ_L=(+1.4087, +0.0204, -0.0205)  μ=(-2.3424, +0.0190, -0.0173)
  shell 1 (Np): Tr N=4.1736  μ_S=(-3.7344, +0.0032, +0.0043)  μ_L=(+1.3729, -0.0161, -0.0136)  μ=(-2.3615, -0.0129, -0.0092)
  shell 2 (Np): Tr N=4.1793  μ_S=(+3.7420, +0.0016, +0.0005)  μ_L=(-1.4409, -0.0035, -0.0006)  μ=(+2.3011, -0.0019, -0.0000)
  shell 3 (Np): Tr N=4.1709  μ_S=(+3.7363, -0.0025, +0.0037)  μ_L=(-1.4125, +0.0117, -0.0068)  μ=(+2.3238, +0.0092, -0.0031)
  shell 4 (Np): Tr N=4.1811  μ_S=(+3.7420, -0.0053, -0.0004)  μ_L=(-1.3841, +0.0205, -0.0112)  μ=(+2.3578, +0.0152, -0.0116)
  (the other shells' lines are left out)

Our DFT code, high-frequency dielectric tensor by linear response in HSE06, polymorph S7, and the hybrid's share of exact exchange
  6.817   -0.098    0.062
 -0.098    3.920    0.222
  0.061    0.223    4.745
3 / trace = 3 / 15.482 = 0.194
Our DFT code warned that the k-mesh looks too coarse for this response.


The lowest order's own cell after that relaxation, and its moments over 0.3 μB, polymorph S7
a =   4.0553  -0.0045  -0.0027  (Å; length 4.055)
b =  -0.1850  10.8213   0.0546  (Å; length 10.823)
c =  -1.9349  -1.1775  26.4172  (Å; length 26.514)
element  fractional position   moment (μB)
Np       0.8702 0.4320 0.8389  +3.71
Np       0.7910 0.7577 0.7479  -3.66
Np       0.8018 0.4124 0.6898  -3.64
Np       0.8835 0.7870 0.8964  +3.65
Np       0.2108 0.4830 0.4855  +3.66
Np       0.1147 0.6692 0.3557  +3.73
Np       0.1492 0.2942 0.3558  -3.64
Np       0.7272 0.8713 0.5039  +3.74
Np       0.5738 0.4083 0.2041  +3.72
Np       0.4663 0.6140 0.0692  -3.67
Np       0.5009 0.2486 0.0641  -3.62
Np       0.5546 0.7857 0.2037  +3.64

Starting structure, polymorph S8, as r²SCAN+rVV10 relaxed it
atoms  volume (Å³ an atom)
42     27.269

Our DFT code, linear response in r²SCAN+U, polymorph S8, in a first state, with U in = Np 4.0 eV, cell repeated 2×1×1
Crystal: 84 atoms, lattice volume = 2290.573 Å³
The response gave no U.

Mean energy of the shell's filled levels (eV), polymorph S8, and the U at which r²SCAN+U meets HSE06: U in + (HSE06 − at U in) / (at U in + 1 − at U in)
element  measured from                       HSE06  at U in  at U in + 1  U (eV)
Np       the mean of the filled Cl p levels  2.928  1.245    0.729        0.74

Our DFT code, linear response in r²SCAN+U, polymorph S8, in the lowest state of the search below, with U in = Np 0.74 eV, cell repeated 2×1×1
Crystal: 84 atoms, lattice volume = 2290.573 Å³
The response gave no U.

U by element, polymorph S8. The U used comes from the state before the last search, as the mean over that element's sites, and the last column is how far it moves when recalculated in that search's lowest state
element  U used (eV)  from              change (eV)
Np       0.74         matched to HSE06  no usable value

Occupation-matrix control in r²SCAN+U, polymorph S8, Np with 4 electrons: 63 of 64 starts converged (its two orbital bases give 63 distinct high-spin fillings), and the lowest 10 are listed
start                                    above lowest (eV an ion)  gap (eV)  moments (μB)
↑ z3 x(y2-z2) y(z2-x2) xyz, ↓ none       0.0000                    0.00      Np |m| 3.56 to 3.70
↑ xz2 yz2 xyz x(x2-3y2), ↓ none          0.0009                    0.07      Np |m| 3.57 to 3.72
↑ x3 z3 y(z2-x2) xyz, ↓ none             0.0020                    0.00      Np |m| 3.56 to 3.70
↑ y3 z3 y(z2-x2) xyz, ↓ none             0.0020                    0.00      Np |m| 3.56 to 3.70
↑ y3 z3 x(y2-z2) y(z2-x2), ↓ none        0.0024                    0.01      Np |m| 3.56 to 3.71
↑ x3 y3 z(x2-y2) xyz, ↓ none             0.0026                    0.02      Np |m| 3.56 to 3.72
↑ z3 x(y2-z2) y(z2-x2) z(x2-y2), ↓ none  0.0031                    0.00      Np |m| 3.57 to 3.72
↑ z3 x(y2-z2) z(x2-y2) xyz, ↓ none       0.0043                    0.01      Np |m| 3.57 to 3.72
↑ xz2 z(x2-y2) xyz y(3x2-y2), ↓ none     0.0043                    0.01      Np |m| 3.57 to 3.72
↑ y3 y(z2-x2) z(x2-y2) xyz, ↓ none       0.0043                    0.01      Np |m| 3.57 to 3.72
many of these starts ended with some spins reversed, so this ranking mixes fillings with spin orders

The routes to the ground state at that U, polymorph S8. Each is named for its start, which the run is free to leave. The fillings tried have the nominal charge's count of electrons, or one within an electron of it. Where none of them beat the state that the search began with, an element's lowest filling is that state's
route                          E (eV)         gap (eV)  moments (μB)
lowest of all                  -204530.23035  0.0       Np |m| 3.56 to 3.70
each element's lowest filling  -204530.17434  0.001     Np |m| 3.57 to 3.72
Our code's search              -204530.22847  0.0       Np |m| 3.56 to 3.70
U-ramping                      not converged            none

Unlike fillings after relaxation of the cell and atoms in r²SCAN+U+D4, polymorph S8. The spin orders are calculated on filling 3
state      atoms  volume (Å³ an atom)  space group  E (eV)         gap (eV)  moments (μB)
filling 1  42     27.928               P1           -204534.53687  0.123     Np |m| 0.10 to 3.72
filling 2  42     27.976               P1           -204534.84419  0.283     Np |m| 1.86 to 3.71
filling 3  42     27.98                P1           -204535.82869  0.208     Np |m| 3.59 to 3.72

The same in HSE06+D4, polymorph S8
state      E (eV)         gap (eV)  moments (μB)
filling 3  -204337.44633  0.74      Np |m| 3.60 to 3.72
filling 2  -204337.43292  0.678     Np |m| 3.59 to 3.72
filling 1  -204336.04326  0.64      Np |m| 0.07 to 3.73

The primitive cell to which the supercells and wavevectors below refer, and its spins, polymorph S8
a =   4.0441  -0.0151  -0.0039  (Å; length 4.044)
b =  -0.0982  10.8602  -0.6657  (Å; length 10.881)
c =  -0.1193   4.1939  26.5013  (Å; length 26.831)
element  fractional position   moment (μB)
Np       0.9859 0.6004 0.8363  +3.67
Np       0.0068 0.2875 0.7489  +3.62
Np       0.9782 0.6339 0.6897  -3.60
Np       0.0007 0.2425 0.8958  -3.62
Np       0.9840 0.4683 0.4796  -3.61
Np       0.0097 0.3014 0.3505  +3.70
Np       0.9738 0.6724 0.3503  +3.60
Np       0.4827 0.0818 0.4955  +3.72
Np       0.4747 0.5790 0.1994  +3.69
Np       0.5071 0.3920 0.0668  +3.65
Np       0.4763 0.7561 0.0616  +3.59
Np       0.4934 0.2036 0.2006  +3.62


The order that is called the lowest from here on, polymorph S8
udduduuuduud in 100/010/001


Our DFT code, HSE06, polymorph S8, the lowest order, run in supercell 100/010/001
Crystal: 42 atoms, lattice volume = 1175.169 Å³
Magnetization: 8.0000 μB (190.0000 up, 182.0000 down)
Absolute magnetization: 49.7544 μB (∫|ρ↑−ρ↓|, with the PAW one-centre terms)
E sigma→0 (E₀):  -204323.284423 eV

Our DFT code, HSE06, polymorph S8, a rival (udduduuuuddu in 100/010/001), run in supercell 100/010/001
Crystal: 42 atoms, lattice volume = 1175.169 Å³
Magnetization: 8.0000 μB (190.0000 up, 182.0000 down)
Absolute magnetization: 49.7740 μB (∫|ρ↑−ρ↓|, with the PAW one-centre terms)
E sigma→0 (E₀):  -204323.283152 eV


Classical Monte Carlo on the fitted couplings, without anisotropy, polymorph S8. Those that aren't determined keep the damped fit's own values. The order parameter m is the root of the spins' share in their strongest wavevector, and the other columns are the largest cell's. χ is from the net moment's mean square with nothing subtracted, so in a cell with a net moment it grows with the cell
T (K)  m, 768 spins  m, 1152 spins  m, 2592 spins  C (k_B a spin)  χ (μB/T a spin)  net moment / saturation  wavevector
3.03   0.848         0.860          0.857          0.96            0.197            0.008                    0 0.5 0
4.02   0.810         0.821          0.824          1.22            0.217            0.010                    0 0.5 0
5      0.761         0.784          0.775          1.30            0.178            0.010                    0 0.5 0
6.59   0.675         0.710          0.711          1.25            0.177            0.011                    0 0.5 0
8.74   0.519         0.597          0.592          1.27            0.187            0.014                    0 0.5 0
10.8   0.378         0.377          0.323          1.87            0.201            0.015                    0 0.5 0
14.3   0.302         0.258          0.183          0.79            0.144            0.015                    0 0.333 0
19.1   0.256         0.211          0.150          0.75            0.126            0.016                    0 0.333 0.5
23.6   0.236         0.197          0.138          0.43            0.111            0.017                    0 0.333 0

Peaks in that Monte Carlo, polymorph S8
spins  peak of m's variance (K)  maximum of smoothed C (K)  its height (k_B a spin)
768    8.7                       10.1                       1.51
1152   10.2                      10.1                       1.60
2592   9.7                       10.8                       1.65
peak of m's variance for 8 sets of couplings drawn from the fit's errors, each cooled through half as many temperatures, 768 spins (K): 2.49, 7.86, 8.08, 14.46, 10.99, 12.7, 5.63, 1.92
their standard deviation (K): 4.56
m at the lowest temperature (1.39 K), from the smallest cell to the largest: 0.910, 0.916, 0.900
the largest cell's strongest wavevector at the 30 temperatures below the peak: 0 0.5 0 at 30
its highest m there: 0.905

The lowest order after its own relaxation in r²SCAN+U+D4, polymorph S8
state         atoms  volume (Å³ an atom)  space group  E (eV)         gap (eV)  moments (μB)
lowest order  42     27.953               P1           -204535.86624  0.211     Np |m| 3.58 to 3.72



Our DFT code, the run with spin–orbit coupling, polymorph S8. Fully relativistic potentials give this energy a zero of its own.
  R²SCAN+U gives a shell that isn't half full too little orbital moment, in an f shell by several times, so its orbital and total
  moments here are unreliable
Magnetization: |M| = 7.7558 μB,  M = (+7.7558, -0.0001, +0.0021) μB
E sigma→0 (E₀):  -204175.914870 eV
E sigma→0 (E₀):  -204175.914869 eV
--- Hubbard shell moments (per corrected site; Tr N in electrons; μ in μ_B) ---
  shell 0 (Np): Tr N=4.1649  μ_S=(+3.7555, +0.0010, +0.0025)  μ_L=(-1.3953, -0.0171, -0.0162)  μ=(+2.3602, -0.0161, -0.0137)
  shell 1 (Np): Tr N=4.1718  μ_S=(-3.7371, +0.0041, -0.0046)  μ_L=(+1.3773, -0.0150, +0.0159)  μ=(-2.3598, -0.0109, +0.0113)
  shell 2 (Np): Tr N=4.1748  μ_S=(-3.7431, -0.0027, -0.0004)  μ_L=(+1.4448, +0.0047, +0.0026)  μ=(-2.2983, +0.0020, +0.0023)
  shell 3 (Np): Tr N=4.1675  μ_S=(+3.7330, -0.0036, -0.0047)  μ_L=(-1.4167, +0.0100, +0.0046)  μ=(+2.3163, +0.0064, -0.0001)
  shell 4 (Np): Tr N=4.1807  μ_S=(-3.7324, +0.0055, -0.0018)  μ_L=(+1.3809, -0.0191, -0.0072)  μ=(-2.3515, -0.0136, -0.0090)
  (the other shells' lines are left out)

Our DFT code, high-frequency dielectric tensor by linear response in HSE06, polymorph S8, and the hybrid's share of exact exchange
  6.850   -0.117   -0.078
 -0.117    3.893   -0.165
 -0.078   -0.165    4.689
3 / trace = 3 / 15.432 = 0.194
Our DFT code warned that the k-mesh looks too coarse for this response.


The lowest order's own cell after that relaxation, and its moments over 0.3 μB, polymorph S8. Some moments turned over or were lost in that relaxation, so this is no longer the lowest order
a =   4.0409  -0.0204  -0.0066  (Å; length 4.041)
b =  -0.1122  10.8036  -0.6925  (Å; length 10.826)
c =  -0.1424   4.0992  26.3788  (Å; length 26.696)
element  fractional position   moment (μB)
Np       0.9837 0.6002 0.8376  +3.70
Np       0.0104 0.2909 0.7474  -1.86
Np       0.9783 0.6351 0.6911  +1.93
Np       0.0010 0.2381 0.8945  +3.65
Np       0.9812 0.4716 0.4801  -3.65
Np       0.0147 0.2997 0.3512  +1.88
Np       0.4792 0.0819 0.4967  +3.73
Np       0.4737 0.5788 0.2007  -3.72
Np       0.5099 0.3895 0.0664  +3.68
Np       0.4718 0.7557 0.0616  +3.61
Np       0.4939 0.2012 0.2001  -3.64

Our DFT code, HSE06+D4, polymorph S8: the lowest order once more, with slower mixing and whole bands filled, since none of the final hybrid runs ended in it. It is on the structure that r²SCAN+U+D4 relaxed, at 500 eV and on a 3×1×1 k-mesh
Crystal: 42 atoms, lattice volume = 1174.024 Å³
Magnetization: 8.0000 μB (190.0000 up, 182.0000 down)
Absolute magnetization: 49.7703 μB (∫|ρ↑−ρ↓|, with the PAW one-centre terms)
E sigma→0 (E₀):  -204337.488975 eV
gap on that mesh (eV): 0.640
element  moment in r²SCAN+U (μB)  in HSE06 (μB)
Np       +3.68                    +3.69
Np       -3.62                    -3.64
Np       -3.60                    -3.61
Np       +3.61                    +3.63
Np       -3.61                    -3.63
Np       +3.69                    +3.71
Np       +3.60                    +3.62
Np       +3.72                    +3.72
Np       -3.69                    -3.70
Np       +3.64                    +3.66
Np       +3.58                    +3.59
Np       -3.61                    -3.62
